# A search for the first reaction for F2-1: NaZn6Cu6Ag5I24

Its self-consistent runs, the preliminary ones and those for corrections included. Energies and band edges depend on the cutoff and k-points, and different programs and functionals share no zero
| Program | Functional | Cutoff (eV) | Cell | Å³/atom | k-points | Energy (eV) | Pressure (GPa) | Largest force (eV/Å) |
| --- | --- | --- | --- | --- | --- | --- | --- | --- |
| VASP | r2scan+rvv10 (spin) | 500 | Ag4I4 | 34.133 | 8 | −174.39023 |  | 0.0677 |
| VASP | r2scan+rvv10 | 600 | Ag4I4 | 32.146 | 4 | −174.52116 | 0.008 | 0.0123 |
| VASP | r2scan+rvv10 | 600 | Ag4I4 | 32.146 | 16 | −174.55678 | −0.103 | 0.0193 |
| VASP | r2scan+rvv10 (spin) | 500 | Cu4I5 | 29.378 | 6 | −165.82488 |  | 0.0361 |
| VASP | r2scan+rvv10 | 600 | Cu4I5 | 28.628 | 9 | −165.85680 | 0.071 | 0.0011 |
| VASP | r2scan+rvv10 (spin) | 500 | Cu4I5 | 28.628 | 11 | −165.85617 |  | 0.0046 |
| VASP | r2scan+rvv10 | 500 | Cu4I5 | 28.628 | 11 | −165.85617 |  | 0.0046 |
| VASP | r2scan+rvv10 (spin) | 500 | Cu4I5 | 28.628 | 18 | −165.85475 |  | 0.0070 |
| VASP | r2scan+rvv10 | 600 | Cu4I5 | 28.628 | 31 | −165.84514 | −0.146 | 0.0064 |
| VASP | r2scan+rvv10 (spin) | 500 | Na1I1 | 33.328 | 8 | −30.57455 |  | 0.0000 |
| VASP | r2scan+rvv10 | 600 | Na1I1 | 32.666 | 8 | −30.57721 | 0.014 | 0.0000 |
| VASP | r2scan+rvv10 | 600 | Na1I1 | 32.666 | 20 | −30.58270 | −0.016 | 0.0000 |
| VASP | r2scan+rvv10 (spin) | 500 | Zn16I32 | 40.875 | 3 | −946.56998 |  | 0.0246 |
| VASP | r2scan+rvv10 | 600 | Zn16I32 | 36.972 | 3 | −947.02757 | 0.019 | 0.0020 |
| VASP | r2scan+rvv10 | 600 | Zn16I32 | 36.972 | 5 | −947.13547 | −0.045 | 0.0117 |
| VASP | r2scan+rvv10 | 600 | O1H2 | 650.000 | 1 | −15.06426 | −0.002 | 0.0012 |
| VASP | r2scan+rvv10 | 600 | O1H2 | 650.000 | 1 | −15.06427 | −0.002 | 0.0012 |
| VASP | r2scan+rvv10 (spin) | 500 | H24O12 | 7.553 | 6 | −189.25167 |  | 0.1471 |
| VASP | r2scan+rvv10 | 600 | H24O12 | 7.623 | 6 | −189.36404 | 0.038 | 0.0118 |
| VASP | r2scan+rvv10 | 600 | H24O12 | 7.623 | 16 | −189.36405 | −0.232 | 0.0119 |
| VASP | r2scan+rvv10 (spin) | 500 | H24O12 | 7.799 | 6 | −189.14530 |  | 0.1302 |
| VASP | r2scan+rvv10 | 600 | H24O12 | 7.701 | 6 | −189.29032 | 0.011 | 0.0062 |
| VASP | r2scan+rvv10 | 600 | H24O12 | 7.701 | 18 | −189.29003 | −0.193 | 0.0065 |
| VASP | r2scan+rvv10 (spin) | 500 | H8O4 | 6.227 | 12 | −63.04217 |  | 0.1829 |
| VASP | r2scan+rvv10 | 600 | H8O4 | 6.064 | 12 | −63.09340 | 0.126 | 0.0226 |
| VASP | r2scan+rvv10 | 600 | H8O4 | 6.064 | 40 | −63.09294 | −0.169 | 0.0225 |
| VASP | r2scan+rvv10 (spin) | 500 | H52I4O24 | 10.403 | 4 | −491.21743 |  | 0.1436 |
| VASP | r2scan+rvv10 | 600 | H52I4O24 | 9.698 | 4 | −491.62187 | −0.015 | 0.0407 |
| VASP | r2scan+rvv10 | 600 | H52I4O24 | 9.691 | 4 | −491.62600 | −0.006 | 0.0079 |
| VASP | r2scan+rvv10 | 600 | H52I4O24 | 9.691 | 13 | −491.62488 | −0.171 | 0.0080 |
| VASP | r2scan+rvv10 (spin) | 500 | Zn4H8O8 | 10.445 | 10 | −133.21659 |  | 0.1111 |
| VASP | r2scan+rvv10 | 600 | Zn4H8O8 | 10.278 | 8 | −133.26584 | 0.076 | 0.0080 |
| VASP | r2scan+rvv10 | 600 | Zn4H8O8 | 10.278 | 27 | −133.26684 | −0.099 | 0.0088 |
| VASP | r2scan+rvv10 (spin) | 500 | Na2H8I2O4 | 15.637 | 14 | −124.28224 |  | 0.1835 |
| VASP | r2scan+rvv10 | 600 | Na2H8I2O4 | 14.716 | 10 | −124.39152 | 0.045 | 0.0321 |
| VASP | r2scan+rvv10 | 600 | Na2H8I2O4 | 14.716 | 51 | −124.39128 | −0.022 | 0.0327 |
| VASP | r2scan+rvv10 (spin) | 500 | Cu5I6 | 28.947 | 7 | −201.15327 |  | 0.0504 |
| VASP | r2scan+rvv10 | 600 | Cu5I6 | 28.152 | 12 | −201.14275 | −0.002 | 0.0029 |
| VASP | r2scan+rvv10 (spin) | 500 | Cu5I6 | 28.152 | 18 | −201.10718 |  | 0.0204 |
| VASP | r2scan+rvv10 | 500 | Cu5I6 | 28.152 | 18 | −201.10719 |  | 0.0204 |
| VASP | r2scan+rvv10 (spin) | 500 | Cu5I6 | 28.152 | 18 | −201.10718 |  | 0.0203 |
| VASP | r2scan+rvv10 (spin) | 500 | Cu5I6 | 28.152 | 18 | −201.10719 |  | 0.0204 |
| VASP | r2scan+rvv10 | 600 | Cu5I6 | 28.152 | 53 | −201.10967 | 0.266 | 0.0139 |
| VASP | r2scan+rvv10 (spin) | 500 | Zn2Ag4I8 | 36.475 | 6 | −292.67500 |  | 0.0363 |
| VASP | r2scan+rvv10 | 600 | Zn2Ag4I8 | 35.125 | 5 | −292.78993 | 0.015 | 0.0084 |
| VASP | r2scan+rvv10 | 600 | Zn2Ag4I8 | 35.125 | 16 | −292.85668 | −0.081 | 0.0192 |
| VASP | r2scan+rvv10 (spin) | 500 | H36I4O16 | 10.696 | 7 | −365.48182 |  | 0.1780 |
| VASP | r2scan+rvv10 | 600 | H36I4O16 | 10.573 | 6 | −365.69004 | 0.024 | 0.0317 |
| VASP | r2scan+rvv10 | 600 | H36I4O16 | 10.573 | 26 | −365.69177 | −0.137 | 0.0319 |
| VASP | r2scan+rvv10 (spin) | 500 | Cu4I4 | 27.271 | 10 | −140.93732 |  | 0.0447 |
| VASP | r2scan+rvv10 | 600 | Cu4I4 | 26.358 | 8 | −140.91801 | 0.022 | 0.0072 |
| VASP | r2scan+rvv10 | 600 | Cu4I4 | 26.358 | 20 | −140.98512 | −0.248 | 0.0114 |
| VASP | r2scan+rvv10 (spin) | 500 | Cu2Zn1I4 | 30.859 | 6 | −129.64862 |  | 0.0355 |
| VASP | r2scan+rvv10 | 600 | Cu2Zn1I4 | 30.667 | 5 | −129.56272 | −0.017 | 0.0031 |
| VASP | r2scan+rvv10 | 600 | Cu2Zn1I4 | 30.667 | 18 | −129.66601 | −0.226 | 0.0285 |
